# Phonons of Au2I3Cl in DFT: Au5I4Cl

Calculated with VASP (r²SCAN+rVV10) and phonopy.

## The displacements

| Run | Atom | Displacement (Å) | Energy above the undisplaced cell (meV) | Restoring force over displacement (eV/Å²) | Electronic steps |
| --- | --- | --- | --- | --- | --- |
| 1 | Cl 1 | 0.0000 −0.0200 0.0000 | 0.29 | 1.145 | 16 |
| 2 | Cl 1 | 0.0200 0.0000 0.0000 | 1.98 | 9.179 | 17 |
| 3 | Cl 1 | −0.0002 0.0000 0.0200 | −0.04 | 1.061 | 16 |
| 4 | Cl 5 | 0.0000 −0.0200 0.0000 | 0.40 | 1.185 | 20 |
| 5 | Cl 5 | 0.0200 0.0000 0.0000 | 2.00 | 10.167 | 19 |
| 6 | Cl 5 | −0.0002 0.0000 0.0200 | 0.09 | 1.418 | 16 |
| 7 | I 9 | 0.0000 −0.0200 0.0000 | 0.92 | 3.797 | 19 |
| 8 | I 9 | 0.0200 0.0000 0.0000 | 1.77 | 9.414 | 16 |
| 9 | I 9 | −0.0002 0.0000 0.0200 | 0.77 | 4.333 | 40 |
| 10 | I 11 | 0.0000 −0.0200 0.0000 | 0.48 | 2.880 | 16 |
| 11 | I 11 | 0.0200 0.0000 0.0000 | 1.56 | 8.018 | 16 |
| 12 | I 11 | −0.0002 0.0000 0.0200 | 0.74 | 2.924 | 16 |
| 13 | I 15 | 0.0000 −0.0200 0.0000 | 0.57 | 3.715 | 16 |
| 14 | I 15 | 0.0200 0.0000 0.0000 | 1.66 | 8.162 | 18 |
| 15 | I 15 | −0.0002 0.0000 0.0200 | 1.06 | 4.616 | 16 |
| 16 | I 19 | 0.0000 −0.0200 0.0000 | 0.83 | 3.788 | 16 |
| 17 | I 19 | 0.0200 0.0000 0.0000 | 1.74 | 7.453 | 19 |
| 18 | I 19 | −0.0002 0.0000 0.0200 | 0.63 | 4.001 | 19 |
| 19 | I 23 | 0.0000 −0.0200 0.0000 | 0.70 | 2.680 | 16 |
| 20 | I 23 | 0.0200 0.0000 0.0000 | 1.36 | 7.257 | 20 |
| 21 | I 23 | −0.0002 0.0000 0.0200 | 0.40 | 3.130 | 40 |
| 22 | I 29 | 0.0000 −0.0200 0.0000 | 0.28 | 1.795 | 16 |
| 23 | I 29 | 0.0200 0.0000 0.0000 | 1.77 | 8.264 | 16 |
| 24 | I 29 | −0.0002 0.0000 0.0200 | 0.52 | 1.737 | 19 |
| 25 | Au 33 | 0.0000 −0.0200 0.0000 | 1.05 | 4.895 | 17 |
| 26 | Au 33 | 0.0200 0.0000 0.0000 | 3.18 | 16.228 | 18 |
| 27 | Au 33 | −0.0002 0.0000 0.0200 | 0.96 | 5.192 | 19 |
| 28 | Au 37 | 0.0152 −0.0129 0.0000 | 1.82 | 8.373 | 20 |
| 29 | Au 37 | −0.0002 0.0000 0.0200 | 0.31 | 1.681 | 17 |
| 30 | Au 39 | 0.0000 −0.0200 0.0000 | 1.18 | 6.763 | 19 |
| 31 | Au 39 | 0.0200 0.0000 0.0000 | 3.84 | 18.469 | 18 |
| 32 | Au 39 | −0.0002 0.0000 0.0200 | 1.68 | 7.655 | 19 |
| 33 | Au 41 | 0.0000 −0.0200 0.0000 | 0.88 | 4.051 | 18 |
| 34 | Au 41 | 0.0200 0.0000 0.0000 | 2.78 | 13.713 | 18 |
| 35 | Au 41 | −0.0002 0.0000 0.0200 | 1.00 | 4.927 | 21 |
| 36 | Au 45 | 0.0152 −0.0129 0.0000 | 1.18 | 7.762 | 18 |
| 37 | Au 45 | −0.0002 0.0000 0.0200 | 0.42 | 2.041 | 48 |
| 38 | Cl 1 | 0.0000 0.0200 0.0000 | 0.17 | 1.124 | 17 |
| 39 | Cl 1 | −0.0200 0.0000 −0.0000 | 1.85 | 10.007 | 19 |
| 40 | Cl 1 | 0.0002 0.0000 −0.0200 | 0.50 | 1.187 | 16 |
| 41 | Cl 5 | 0.0000 0.0200 0.0000 | 0.08 | 1.222 | 16 |
| 42 | Cl 5 | −0.0200 0.0000 −0.0000 | 2.26 | 11.087 | 19 |
| 43 | Cl 5 | 0.0002 0.0000 −0.0200 | 0.44 | 1.257 | 19 |
| 44 | I 9 | 0.0000 0.0200 0.0000 | 0.60 | 3.807 | 16 |
| 45 | I 9 | −0.0200 0.0000 −0.0000 | 1.86 | 8.729 | 19 |
| 46 | I 9 | 0.0002 0.0000 −0.0200 | 0.98 | 4.308 | 40 |
| 47 | I 11 | 0.0000 0.0200 0.0000 | 0.70 | 2.958 | 18 |
| 48 | I 11 | −0.0200 0.0000 −0.0000 | 1.76 | 8.633 | 19 |
| 49 | I 11 | 0.0002 0.0000 −0.0200 | 0.46 | 3.010 | 19 |
| 50 | I 15 | 0.0000 0.0200 0.0000 | 0.94 | 3.805 | 16 |
| 51 | I 15 | −0.0200 0.0000 −0.0000 | 1.75 | 8.826 | 16 |
| 52 | I 15 | 0.0002 0.0000 −0.0200 | 0.74 | 4.403 | 16 |
| 53 | I 19 | 0.0000 0.0200 0.0000 | 0.68 | 3.721 | 19 |
| 54 | I 19 | −0.0200 0.0000 −0.0000 | 1.37 | 8.064 | 16 |
| 55 | I 19 | 0.0002 0.0000 −0.0200 | 1.02 | 4.108 | 16 |
| 56 | I 23 | 0.0000 0.0200 0.0000 | 0.38 | 2.631 | 19 |
| 57 | I 23 | −0.0200 0.0000 −0.0000 | 1.67 | 7.845 | 19 |
| 58 | I 23 | 0.0002 0.0000 −0.0200 | 0.85 | 2.999 | 40 |
| 59 | I 29 | 0.0000 0.0200 0.0000 | 0.45 | 1.819 | 16 |
| 60 | I 29 | −0.0200 0.0000 −0.0000 | 1.68 | 8.981 | 16 |
| 61 | I 29 | 0.0002 0.0000 −0.0200 | 0.20 | 1.731 | 19 |
| 62 | Au 33 | 0.0000 0.0200 0.0000 | 0.92 | 4.836 | 32 |
| 63 | Au 33 | −0.0200 0.0000 −0.0000 | 3.34 | 16.397 | 19 |
| 64 | Au 33 | 0.0002 0.0000 −0.0200 | 1.00 | 4.981 | 18 |
| 65 | Au 37 | −0.0152 0.0129 −0.0000 | 1.56 | 8.537 | 17 |
| 66 | Au 39 | 0.0000 0.0200 0.0000 | 1.53 | 6.784 | 51 |
| 67 | Au 39 | −0.0200 0.0000 −0.0000 | 3.48 | 18.126 | 22 |
| 68 | Au 39 | 0.0002 0.0000 −0.0200 | 1.40 | 7.729 | 18 |
| 69 | Au 41 | 0.0000 0.0200 0.0000 | 0.74 | 4.040 | 19 |
| 70 | Au 41 | −0.0200 0.0000 −0.0000 | 2.71 | 13.682 | 19 |
| 71 | Au 41 | 0.0002 0.0000 −0.0200 | 0.94 | 4.854 | 19 |
| 72 | Au 45 | −0.0152 0.0129 −0.0000 | 1.92 | 7.569 | 19 |
| 73 | Au 37 | 0.0002 0.0000 −0.0200 | 0.34 | 1.675 | 19 |
| 74 | Au 45 | 0.0002 0.0000 −0.0200 | 0.42 | 2.042 | 20 |

## The run that the report quotes

```
DAV:  12    -0.142823268199E+04    0.33448E-03   -0.37702E-04  4784   0.138E-01    0.899E-01
DAV:  13    -0.142823242488E+04    0.25710E-03   -0.39594E-04  4704   0.132E-01    0.572E-01
DAV:  14    -0.142823231155E+04    0.11334E-03   -0.22665E-04  4832   0.984E-02    0.361E-01
DAV:  15    -0.142823226135E+04    0.50197E-04   -0.73820E-05  4176   0.639E-02    0.219E-01
DAV:  16    -0.142823223716E+04    0.24184E-04   -0.10753E-04  4512   0.672E-02    0.801E-02
DAV:  17    -0.142823223251E+04    0.46497E-05   -0.30258E-05  4048   0.303E-02    0.218E-02
DAV:  18    -0.142823223266E+04   -0.14533E-06   -0.23959E-06  1528   0.121E-02
   1 F= -.14282322E+04 E0= -.14282322E+04  d E =-.951237E-20
```

```
  FREE ENERGIE OF THE ION-ELECTRON SYSTEM (eV)
  ---------------------------------------------------
  free  energy   TOTEN  =     -1428.23223266 eV

  energy  without entropy=    -1428.23223266  energy(sigma->0) =    -1428.23223266
 POSITION                                       TOTAL-FORCE (eV/Angst)
 -----------------------------------------------------------------------------------
      4.86459     -6.15978     15.02587        -0.006429      0.002286      0.012467
     10.05611     -1.74925     15.02832        -0.005951      0.002892      0.013115
      5.38428     -6.15978      2.23604         0.006213      0.003038     -0.013202
      0.19276     -1.74925      2.23359         0.004291      0.002002     -0.013840
      7.60036     -8.81727      4.29779         0.208138      0.005037      0.014037
      2.40884     -4.40674      4.29534         0.003378      0.007563      0.009642
      2.64852     -8.81727     12.96412        -0.004091      0.007526     -0.009539
      7.84004     -4.40674     12.96658        -0.003582      0.007622     -0.009509
      2.64288     -8.77709      4.23135         0.141401      0.008083      0.006260
      7.83440     -4.36656      4.23380         0.002609      0.008262      0.005576
      2.46574     -8.24656     17.09609         0.003152     -0.005308     -0.007551
      7.65726     -3.83603     17.09854         0.004415     -0.005879     -0.008437
      7.78314     -8.24656      0.16582        -0.003631     -0.005813      0.007836
      2.59162     -3.83603      0.16337        -0.001869     -0.002369      0.010477
      5.15593     -1.79087      2.25162         0.013266     -0.012295     -0.011606
     10.34745     -6.20140      2.25407         0.001226     -0.009301     -0.007711
      5.09294     -1.79087     15.01029        -0.000787     -0.009223      0.008272
     -0.09858     -6.20140     15.00784        -0.000534     -0.008375      0.008027
      5.15738     -6.99700      6.28722         0.004149      0.007174      0.013172
     -0.03414     -2.58647      6.28477        -0.009880      0.004771      0.009302
      5.09149     -6.99700     10.97469         0.010230      0.004540     -0.009793
     10.28301     -2.58647     10.97714         0.010363      0.003757     -0.009442
      2.56095     -0.73766      8.73261         0.006841      0.007798      0.011362
      7.75247     -5.14819      8.73507         0.008180      0.008381      0.012478
      7.68792     -0.73766      8.52930        -0.007137      0.008221     -0.011793
      2.49640     -5.14819      8.52685        -0.006287      0.004849     -0.014709
      7.60599     -8.77709     13.03056        -0.003050      0.008157     -0.005484
      2.41447     -4.36656     13.02811        -0.002887      0.008140     -0.005562
      5.15874     -2.80414     10.92580        -0.003262     -0.003314     -0.006941
     -0.03278     -7.21467     10.92335        -0.003441     -0.004425     -0.008199
      5.09014     -2.80414      6.33611         0.002876     -0.003720      0.007823
     10.28166     -7.21467      6.33856         0.002053     -0.003431      0.009000
      2.53817     -1.90360      2.18272         0.002611      0.006817      0.004118
      7.72969     -6.31413      2.18517         0.002764      0.007480     -0.003211
      7.71071     -1.90360     15.07919        -0.002406      0.003494     -0.000485
      2.51919     -6.31413     15.07674        -0.002229      0.002801     -0.000955
      5.19152     -4.04139      0.00245        -0.001462      0.010496      0.000305
      0.00000     -8.45192      0.00000         0.000360      0.009733     -0.000007
      5.28794     -8.78012      4.24397        -0.376972     -0.006404     -0.011173
      0.07642     -4.36959      4.24151        -0.006784     -0.008875     -0.006761
      7.73902     -6.92472     10.88717        -0.001262      0.003151     -0.001720
      2.54750     -2.51420     10.88472        -0.001554      0.003953     -0.001060
      2.50986     -6.92472      6.37474         0.002242     -0.000391     -0.002174
      7.70138     -2.51420      6.37719         0.001813     -0.000874      0.005191
      5.12444     -4.84702      8.63096        -0.001667     -0.030598     -0.001128
     -0.06708     -0.43649      8.62850         0.000310     -0.029712      0.000096
      4.98094     -8.78012     13.01795         0.007062     -0.008879      0.006718
     10.17246     -4.36959     13.02040         0.007210     -0.008841      0.006718
 -----------------------------------------------------------------------------------
    total drift:                               -0.000020     -0.000446     -0.000234
```

## Frequencies at the wave vectors that the supercell holds, in THz

(0.500, 0.500, 0.000): 0.67 0.70 0.76 0.82 0.89 0.92 1.01 1.02 1.06 1.10 1.17 1.18 1.19 1.23 1.25 1.29 1.29 1.33 1.41 1.47 1.49 1.50 1.59 1.66 1.68 1.71 1.78 1.80 1.83 1.84 1.92 1.93 2.05 2.06 2.12 2.17 2.29 2.33 2.57 2.57 2.72 2.73 2.89 2.90 3.08 3.10 3.35 3.36 3.41 3.44 3.78 3.78 3.99 4.04 4.13 4.25 4.41 4.43 4.81 4.82 4.99 5.01 5.04 5.09 5.22 5.49 5.54 5.55 8.83 8.83 9.29 9.32

Further known sources of error: the form of the fit or interpolation.
